# A swap for S1: Rb2Sr2AsN

Its self-consistent runs, the preliminary ones and those for corrections included. Energies and band edges depend on the cutoff and k-points, and different programs and functionals share no zero. A gap that is reported also takes in k-points off these meshes
| Program | Functional | Cutoff (eV) | Cell | Å³/atom | k-points | Energy (eV) | Band edges on its mesh (eV) | Pressure (GPa) | Largest force (eV/Å) |
| --- | --- | --- | --- | --- | --- | --- | --- | --- | --- |
| Our DFT code | r2scan+rvv10 | 500 | Rb4Sr4As2N2 | 33.805 | 12 | −37824.18597 | 5.6234 5.8066 | −0.030 | 0.0085 |
| Our DFT code | r2scan+rvv10 | 500 | Rb4Sr4As2N2 | 33.803 | 18 | −37824.18835 | 5.6046 5.7982 | −0.002 | 0.0060 |
| Our DFT code | r2scan+rvv10 | 500 | Rb4Sr4As2N2 | 33.803 | 36 | −37824.18912 | 5.6269 5.7982 | −0.001 | 0.0061 |
| Our DFT code | r2scan+rvv10 | 500 | Rb20Sr20As10N10 | 33.803 | 4 | −189119.49649 | 5.6841 5.7693 | 0.092 | 0.0236 |
| Our DFT code | r2scan+rvv10 (spin) | 500 | Rb20Sr20As10N10 | 33.803 | 4 | −189119.49649 | 5.6841 5.7693 | 0.092 | 0.0232 |
| Our DFT code | r2scan+rvv10 | 500 | Rb20Sr20As10N10 | 33.803 | 4 | −189119.45790 | 5.7001 5.7744 | 0.083 | 0.0091 |
| Our DFT code | r2scan+rvv10 (spin) | 500 | Rb20Sr20As10N10 | 33.803 | 4 | −189119.45812 | 5.7213 5.7740 | 0.085 | 0.0101 |
| Our DFT code | r2scan+rvv10 (spin) | 500 | Rb20Sr20As10N10 | 33.803 | 4 | −189119.45812 | 5.7213 5.7740 | 0.085 | 0.0102 |
| Our DFT code | r2scan+rvv10 | 500 | Rb20Sr20As10N10 | 33.803 | 4 | −189119.28936 | 5.7328 5.7844 | 0.072 | 0.0036 |
| Our DFT code | r2scan+rvv10 (spin) | 500 | Rb20Sr20As10N10 | 33.803 | 4 | −189119.29177 | 5.7687 5.7816 | 0.075 | 0.0360 |
| Our DFT code | r2scan+rvv10 | 500 | Rb4Sr4As2N2 | 33.803 | 40 | −37824.18913 | 5.6270 5.7982 | −0.001 | 0.0061 |
| Our DFT code | r2scan+rvv10 | 500 | Rb4Sr4As2N2 | 33.803 | 23 | −37824.18886 | 5.6234 5.7982 |  |  |
| Our DFT code | r2scan+rvv10 | 500 | Rb4Sr4As2N2 | 33.803 | 12 | −37824.18649 | 5.6260 5.7981 | −0.003 | 0.0067 |
| Our DFT code | r2scan+rvv10 | 500 | Rb20Sr20As10N10 | 33.803 | 10 | −189119.51224 | 5.6940 5.7693 | 0.092 | 0.0180 |
| Our DFT code | r2scan+rvv10 | 500 | Rb20Sr20As10N10 | 33.803 | 10 | −189119.47225 | 5.7225 5.7743 | 0.082 | 0.0190 |
| Our DFT code | r2scan+rvv10 | 500 | Rb20Sr20As10N10 | 33.803 | 4 | −189120.93260 | 5.6264 5.7985 | −0.001 | 0.0026 |
| Our DFT code | r2scan+rvv10 | 500 | Rb20As10Sr20N10 | 33.803 | 4 | −189117.88811 | 6.0132 6.4594 | 0.299 | 0.0063 |
| Our DFT code | r2scan+rvv10 (spin) | 500 | Rb20As10Sr20N10 | 33.803 | 4 | −189117.96247 | 5.9436 6.2982 | 0.296 | 0.0544 |
| Our DFT code | r2scan+rvv10 (spin) | 500 | Rb20As10Sr20N10 | 33.803 | 4 | −189117.78517 |  | 0.307 | 0.0970 |
| Our DFT code | r2scan+rvv10 (spin) | 500 | Rb20As10Sr20N10 | 33.803 | 4 | −189117.97078 | 5.9229 6.2870 | 0.296 | 0.0106 |
| Our DFT code | r2scan+rvv10 | 500 | Rb20As10Sr20N10 | 33.803 | 10 | −189117.88869 | 5.9996 6.3068 | 0.301 | 0.0108 |
| Our DFT code | r2scan+rvv10 | 500 | Rb20Sr20As10N10 | 33.803 | 4 | −189120.93251 | 5.6269 5.7987 | −0.001 | 0.0066 |
